# A search under pressure: SrMnAg2I8

DFT here is VASP in r²SCAN+rVV10.

S24 at 5 GPa, as DFT relaxed it:
P1; a 4.202, b 17.005, c 20.905, α 78.2, β 87.5, γ 89.9
Sr 0.317 0.713 0.389
Sr 0.846 0.009 0.379
Sr 0.383 0.781 0.870
Sr 0.881 0.082 0.855
Mn 0.775 0.476 0.367
Mn 0.279 0.280 0.358
Mn 0.884 0.522 0.892
Mn 0.411 0.324 0.877
Ag 0.780 0.879 0.184
Ag 0.564 0.886 0.056
Ag 0.434 0.660 0.069
Ag 0.928 0.129 0.218
Ag 0.306 0.976 0.673
Ag 0.908 0.818 0.572
Ag 0.566 0.528 0.565
Ag 0.627 0.269 0.680
I 0.379 0.020 0.256
I 0.844 0.845 0.318
I 0.712 0.430 0.122
I 0.326 0.883 0.463
I 0.823 0.633 0.304
I 0.269 0.511 0.454
I 0.931 0.576 0.147
I 0.793 0.687 0.506
I 0.299 0.441 0.286
I 0.761 0.320 0.439
I 0.339 0.288 0.112
I 0.309 0.771 0.162
I 0.804 0.254 0.274
I 0.331 0.124 0.427
I 0.024 0.999 0.083
I 0.705 0.151 0.093
I 0.409 0.109 0.738
I 0.896 0.911 0.783
I 0.999 0.478 0.657
I 0.373 0.949 0.927
I 0.886 0.674 0.813
I 0.361 0.564 0.969
I 0.234 0.636 0.661
I 0.880 0.765 0.991
I 0.416 0.480 0.809
I 0.883 0.360 0.959
I 0.191 0.319 0.589
I 0.420 0.799 0.668
I 0.916 0.286 0.792
I 0.353 0.166 0.939
I 0.791 0.997 0.575
I 0.975 0.160 0.581
Sr has 7 or 8 I at 3.14–3.56 Å; Mn has 6 I at 2.72–2.96 Å; Ag has 4 to 6 I at 2.67–3.26 Å; I–I contacts of 2.80–2.95 Å.

VASP's OSZICAR for S24 at 5 GPa, and the stress from its OUTCAR, to which the script adds a correction for the finite basis (the Pulay stress):
       N       E                     dE             d eps       ncg     rms          rms(c)
DAV:   1     0.689249520364E+04    0.68925E+04   -0.23045E+05 11100   0.172E+03
DAV:   2     0.198753664231E+03   -0.66937E+04   -0.63620E+04 14595   0.807E+02
DAV:   3    -0.105909772058E+04   -0.12579E+04   -0.11745E+04 18900   0.359E+02
DAV:   4    -0.124710506906E+04   -0.18801E+03   -0.17275E+03 18825   0.138E+02
DAV:   5    -0.127701919100E+04   -0.29914E+02   -0.28037E+02 19095   0.657E+01
DAV:   6    -0.128308720846E+04   -0.60680E+01   -0.58436E+01 19140   0.238E+01    0.610E+01
DAV:   7    -0.111541245631E+04    0.16767E+03   -0.32073E+02 16335   0.109E+02    0.677E+01
DAV:   8    -0.109951338641E+04    0.15899E+02   -0.11722E+02 17460   0.150E+02    0.389E+01
DAV:   9    -0.110263787176E+04   -0.31245E+01   -0.18509E+01 17940   0.151E+01    0.299E+01
DAV:  10    -0.110420961410E+04   -0.15717E+01   -0.45482E+00 17160   0.161E+01    0.187E+01
DAV:  11    -0.110425670840E+04   -0.47094E-01   -0.68975E+00 17175   0.230E+01    0.752E+00
DAV:  12    -0.110438664156E+04   -0.12993E+00   -0.24168E+00 18030   0.846E+00    0.783E+00
DAV:  13    -0.110443202294E+04   -0.45381E-01   -0.14591E-01 18735   0.196E+00    0.737E+00
DAV:  14    -0.110448662912E+04   -0.54606E-01   -0.13614E-01 16875   0.354E+00    0.428E+00
DAV:  15    -0.110451929756E+04   -0.32668E-01   -0.23803E-01 17085   0.324E+00    0.209E+00
DAV:  16    -0.110452526159E+04   -0.59640E-02   -0.57943E-02 18225   0.112E+00    0.116E+00
DAV:  17    -0.110452546567E+04   -0.20408E-03   -0.65259E-03 19065   0.455E-01    0.902E-01
DAV:  18    -0.110452433261E+04    0.11331E-02   -0.15571E-03 17805   0.530E-01    0.555E-01
DAV:  19    -0.110452330904E+04    0.10236E-02   -0.40830E-03 18030   0.607E-01    0.202E-01
DAV:  20    -0.110452310330E+04    0.20574E-03   -0.19278E-03 18060   0.265E-01    0.212E-01
DAV:  21    -0.110452325832E+04   -0.15502E-03   -0.14704E-04 13455   0.120E-01    0.139E-01
DAV:  22    -0.110452332137E+04   -0.63048E-04   -0.18697E-04 14295   0.129E-01    0.430E-02
DAV:  23    -0.110452335474E+04   -0.33373E-04   -0.67039E-05  9300   0.724E-02    0.211E-02
DAV:  24    -0.110452337088E+04   -0.16139E-04   -0.24398E-05  7785   0.497E-02    0.152E-02
DAV:  25    -0.110452339300E+04   -0.22115E-04   -0.45815E-05  9045   0.379E-02    0.146E-02
DAV:  26    -0.110452340321E+04   -0.10211E-04   -0.62416E-06  6525   0.275E-02
   1 F= -.11045234E+04 E0= -.11045234E+04  d E =-.183800E-17  mag=    20.0000
  in kB      43.15999    49.48170    49.07113    -0.43878    -0.21526    -0.17254
  external pressure =       47.24 kB  Pullay stress =        0.00 kB

S33 at 5 GPa, as DFT relaxed it:
P1; a 4.212, b 16.939, c 20.851, α 79.4, β 89.8, γ 89.9
Sr 0.314 0.730 0.380
Sr 0.827 0.029 0.373
Sr 0.317 0.782 0.864
Sr 0.785 0.085 0.852
Mn 0.791 0.494 0.360
Mn 0.318 0.297 0.352
Mn 0.804 0.528 0.885
Mn 0.267 0.328 0.872
Ag 0.756 0.891 0.178
Ag 0.510 0.893 0.050
Ag 0.403 0.670 0.065
Ag 0.871 0.139 0.212
Ag 0.376 0.974 0.674
Ag 0.869 0.842 0.560
Ag 0.532 0.561 0.560
Ag 0.005 0.256 0.672
I 0.341 0.034 0.251
I 0.824 0.862 0.312
I 0.670 0.440 0.116
I 0.331 0.904 0.456
I 0.808 0.649 0.295
I 0.292 0.530 0.446
I 0.911 0.585 0.139
I 0.811 0.708 0.497
I 0.304 0.456 0.279
I 0.828 0.340 0.432
I 0.286 0.298 0.106
I 0.277 0.782 0.157
I 0.811 0.267 0.269
I 0.315 0.143 0.425
I 0.973 0.008 0.077
I 0.649 0.161 0.087
I 0.289 0.110 0.735
I 0.822 0.911 0.778
I 0.938 0.478 0.649
I 0.299 0.953 0.922
I 0.808 0.676 0.802
I 0.300 0.575 0.961
I 0.198 0.635 0.655
I 0.828 0.771 0.985
I 0.316 0.483 0.804
I 0.781 0.367 0.953
I 0.422 0.338 0.585
I 0.372 0.804 0.656
I 0.768 0.290 0.787
I 0.268 0.172 0.935
I 0.882 0.013 0.577
I 0.683 0.181 0.577
Sr has 7 or 8 I at 3.16–3.72 Å; Mn has 6 I at 2.72–2.92 Å; Ag has 4 to 6 I at 2.67–3.25 Å; I–I contacts of 2.80–2.97 Å.

VASP's OSZICAR for S33 at 5 GPa, and the stress from its OUTCAR, to which the script adds a correction for the finite basis (the Pulay stress):
       N       E                     dE             d eps       ncg     rms          rms(c)
DAV:   1     0.685582323582E+04    0.68558E+04   -0.23086E+05 11145   0.172E+03
DAV:   2     0.189676252651E+03   -0.66661E+04   -0.63322E+04 14505   0.807E+02
DAV:   3    -0.106397742362E+04   -0.12537E+04   -0.11724E+04 18945   0.356E+02
DAV:   4    -0.124844552049E+04   -0.18447E+03   -0.16945E+03 18795   0.136E+02
DAV:   5    -0.127774398049E+04   -0.29298E+02   -0.27557E+02 19110   0.652E+01
DAV:   6    -0.128365758315E+04   -0.59136E+01   -0.56980E+01 19185   0.234E+01    0.611E+01
DAV:   7    -0.111535555812E+04    0.16830E+03   -0.30197E+02 16290   0.108E+02    0.681E+01
DAV:   8    -0.109955225974E+04    0.15803E+02   -0.11664E+02 17445   0.150E+02    0.388E+01
DAV:   9    -0.110267404725E+04   -0.31218E+01   -0.18996E+01 18015   0.153E+01    0.301E+01
DAV:  10    -0.110426763023E+04   -0.15936E+01   -0.41711E+00 17130   0.151E+01    0.200E+01
DAV:  11    -0.110450921799E+04   -0.24159E+00   -0.53339E+00 17130   0.193E+01    0.852E+00
DAV:  12    -0.110447762193E+04    0.31596E-01   -0.24940E+00 17940   0.119E+01    0.761E+00
DAV:  13    -0.110456452034E+04   -0.86898E-01   -0.26112E-01 18180   0.253E+00    0.689E+00
DAV:  14    -0.110460402670E+04   -0.39506E-01   -0.11956E-01 17190   0.222E+00    0.361E+00
DAV:  15    -0.110463447945E+04   -0.30453E-01   -0.18969E-01 17505   0.332E+00    0.145E+00
DAV:  16    -0.110463715374E+04   -0.26743E-02   -0.52675E-02 18195   0.130E+00    0.107E+00
DAV:  17    -0.110463634160E+04    0.81214E-03   -0.49758E-03 18765   0.499E-01    0.874E-01
DAV:  18    -0.110463521514E+04    0.11265E-02   -0.11968E-03 17760   0.452E-01    0.614E-01
DAV:  19    -0.110463245826E+04    0.27569E-02   -0.84856E-03 17430   0.130E+00    0.415E-01
DAV:  20    -0.110463295267E+04   -0.49441E-03   -0.24250E-03 16950   0.171E-01    0.230E-01
DAV:  21    -0.110463293739E+04    0.15282E-04   -0.17916E-04 14115   0.781E-02    0.195E-01
DAV:  22    -0.110463317641E+04   -0.23903E-03   -0.27353E-04 14010   0.238E-01    0.593E-02
DAV:  23    -0.110463320522E+04   -0.28806E-04   -0.12943E-04 12060   0.897E-02    0.256E-02
DAV:  24    -0.110463320137E+04    0.38514E-05   -0.53012E-05  8475   0.383E-02
   1 F= -.11046332E+04 E0= -.11046332E+04  d E =-.543702E-22  mag=    19.9985
  in kB      43.64313    49.22971    49.18084    -0.13213    -0.22034    -0.11469
  external pressure =       47.35 kB  Pullay stress =        0.00 kB

I at 5 GPa, as DFT relaxed it:
Cmce; a 6.595, b 4.288, c 9.447, α 90.0, β 90.0, γ 90.0
I 8f 0.500 0.680 0.622
I–I contacts of 2.78 Å.

VASP's OSZICAR for I at 5 GPa, and the stress from its OUTCAR, to which the script adds a correction for the finite basis (the Pulay stress):
       N       E                     dE             d eps       ncg     rms          rms(c)
DAV:   1    -0.970074247723E+02   -0.97007E+02   -0.90241E-01  5440   0.443E+00    0.271E+00
DAV:   2    -0.970073397930E+02    0.84979E-04   -0.31304E-02  5936   0.751E-01    0.207E+00
DAV:   3    -0.970065089253E+02    0.83087E-03   -0.62034E-03  5728   0.369E-01    0.244E-01
DAV:   4    -0.970064439270E+02    0.64998E-04   -0.90033E-04  5816   0.120E-01    0.491E-02
DAV:   5    -0.970064439279E+02   -0.85515E-09   -0.36816E-05  6200   0.256E-02    0.345E-02
DAV:   6    -0.970064492128E+02   -0.52849E-05   -0.12575E-05  5840   0.174E-02    0.114E-02
DAV:   7    -0.970064509662E+02   -0.17534E-05   -0.32304E-06  5392   0.699E-03    0.432E-03
DAV:   8    -0.970064508634E+02    0.10282E-06   -0.17190E-07  3528   0.199E-03
   1 F= -.97006451E+02 E0= -.97006451E+02  d E =-.611291E-10
  in kB      49.84047    48.98829    49.93996     0.00000     0.00000     0.00000
  external pressure =       49.59 kB  Pullay stress =        0.00 kB

MnI2 at 5 GPa, as DFT relaxed it:
P-3m1; a 3.968, b 3.968, c 6.351, α 90.0, β 90.0, γ 120.0
Mn 1a 0.000 0.000 0.000
I 2d 0.333 0.667 0.261
Mn has 6 I at 2.83 Å.

VASP's OSZICAR for MnI2 at 5 GPa, and the stress from its OUTCAR, to which the script adds a correction for the finite basis (the Pulay stress):
       N       E                     dE             d eps       ncg     rms          rms(c)
DAV:   1     0.952069029705E+02    0.95207E+02   -0.15835E+04  5312   0.111E+03
DAV:   2    -0.694642923332E+02   -0.16467E+03   -0.15527E+03  5168   0.318E+02
DAV:   3    -0.759682174877E+02   -0.65039E+01   -0.64847E+01  5936   0.574E+01
DAV:   4    -0.760308737842E+02   -0.62656E-01   -0.62649E-01  4112   0.491E+00
DAV:   5    -0.760341429907E+02   -0.32692E-02   -0.32691E-02  6016   0.989E-01
DAV:   6    -0.760342005921E+02   -0.57601E-04   -0.57602E-04  4688   0.152E-01    0.131E+01
DAV:   7    -0.667379140601E+02    0.92963E+01   -0.93229E+00  5424   0.757E+01    0.847E+00
DAV:   8    -0.669310173437E+02   -0.19310E+00   -0.34569E-01  5952   0.163E+01    0.545E+00
DAV:   9    -0.669896950574E+02   -0.58678E-01   -0.20162E-01  5648   0.109E+01    0.307E+00
DAV:  10    -0.670014968516E+02   -0.11802E-01   -0.26472E-01  4720   0.113E+01    0.106E+00
DAV:  11    -0.669974218808E+02    0.40750E-02   -0.14255E-02  5008   0.258E+00    0.659E-01
DAV:  12    -0.669976899531E+02   -0.26807E-03   -0.15437E-03  5920   0.725E-01    0.312E-01
DAV:  13    -0.669969886615E+02    0.70129E-03   -0.22900E-03  4960   0.838E-01    0.186E-01
DAV:  14    -0.669969583022E+02    0.30359E-04   -0.18224E-04  5808   0.175E-01    0.730E-02
DAV:  15    -0.669969146544E+02    0.43648E-04   -0.17756E-04  4928   0.417E-01    0.389E-02
DAV:  16    -0.669968449210E+02    0.69733E-04   -0.22957E-05  5888   0.101E-01    0.122E-02
DAV:  17    -0.669968328519E+02    0.12069E-04   -0.41418E-06  5488   0.503E-02    0.942E-03
DAV:  18    -0.669968272978E+02    0.55541E-05   -0.29096E-07  3600   0.630E-03    0.453E-03
DAV:  19    -0.669968293136E+02   -0.20158E-05   -0.67773E-08  3072   0.269E-03    0.262E-03
DAV:  20    -0.669968296928E+02   -0.37917E-06   -0.47368E-08  3008   0.312E-03
   1 F= -.66996830E+02 E0= -.66996830E+02  d E =-.393555E-13  mag=     5.0000
  in kB      45.37377    45.37377    46.17031    -0.00000    -0.00000     0.00000
  external pressure =       45.64 kB  Pullay stress =        0.00 kB

AgI at 5 GPa, as DFT relaxed it:
Fm-3m; a 5.897, b 5.897, c 5.897, α 90.0, β 90.0, γ 90.0
Ag 4a 0.000 0.000 0.000
I 4b 0.500 0.000 0.000
Ag has 6 I at 2.95 Å.

VASP's OSZICAR for AgI at 5 GPa, and the stress from its OUTCAR, to which the script adds a correction for the finite basis (the Pulay stress):
       N       E                     dE             d eps       ncg     rms          rms(c)
DAV:   1    -0.435547980812E+02   -0.43555E+02   -0.65174E-01  1536   0.775E+00    0.150E+00
DAV:   2    -0.435421407513E+02    0.12657E-01   -0.55763E-02  1952   0.405E+00    0.989E-01
DAV:   3    -0.435421808988E+02   -0.40147E-04   -0.34942E-03  2000   0.459E-01    0.500E-01
DAV:   4    -0.435421642999E+02    0.16599E-04   -0.87709E-04  1840   0.425E-01    0.496E-02
DAV:   5    -0.435421606011E+02    0.36988E-05   -0.14576E-04  1904   0.208E-01    0.251E-02
DAV:   6    -0.435421652987E+02   -0.46976E-05   -0.13056E-05  2016   0.231E-02    0.797E-03
DAV:   7    -0.435421653263E+02   -0.27572E-07   -0.20680E-06  1888   0.214E-02
   1 F= -.43542165E+02 E0= -.43542165E+02  d E =-.107957E-17
  in kB      45.44528    45.44528    45.44528     0.00000     0.00000     0.00000
  external pressure =       45.45 kB  Pullay stress =        0.00 kB

SrI2 at 5 GPa, as DFT relaxed it:
P-62m; a 8.571, b 8.571, c 4.675, α 90.0, β 90.0, γ 120.0
Sr 1a 0.000 0.000 0.000
Sr 2d 0.333 0.667 0.500
I 3f 0.594 0.594 0.000
I 3g 0.742 0.000 0.500
Sr has 9 I at 3.22–3.50 Å.

VASP's OSZICAR for SrI2 at 5 GPa, and the stress from its OUTCAR, to which the script adds a correction for the finite basis (the Pulay stress):
       N       E                     dE             d eps       ncg     rms          rms(c)
DAV:   1    -0.221387547204E+03   -0.22139E+03   -0.27727E+00   992   0.795E+00    0.207E+01
DAV:   2    -0.221366827765E+03    0.20719E-01   -0.85052E-02  1096   0.137E+00    0.111E+01
DAV:   3    -0.221355829861E+03    0.10998E-01   -0.78708E-02  1088   0.115E+00    0.115E+00
DAV:   4    -0.221355485977E+03    0.34388E-03   -0.74067E-03  1116   0.388E-01    0.870E-01
DAV:   5    -0.221355547126E+03   -0.61148E-04   -0.46583E-04  1344   0.106E-01    0.319E-01
DAV:   6    -0.221355463181E+03    0.83945E-04   -0.26586E-04  1140   0.719E-02    0.125E-01
DAV:   7    -0.221355466368E+03   -0.31868E-05   -0.26642E-05  1216   0.203E-02    0.425E-02
DAV:   8    -0.221355466628E+03   -0.26014E-06   -0.82560E-07   696   0.456E-03
   1 F= -.22135547E+03 E0= -.22135547E+03  d E =-.260978E-28
  in kB      49.85678    49.85678    49.75856    -0.00000    -0.00000     0.00000
  external pressure =       49.82 kB  Pullay stress =        0.00 kB
